# Local structure and the atoms' vibrations: Mg3TeI10, polymorph S5

The nominal charges in Mg3TeI10 are Mg +2, Te +4 and I -1.

Local structure and the atoms' vibrations of polymorph S5: near contacts, from the learned potential's harmonic phonons
| Pair | Contacts in the primitive cell | Mean length (Å) | Static variance (Å²) | Thermal σ² at 20 K (Å²) | At 300 K | Range of lengths (Å) | Range of σ² at 300 K |
| --- | --- | --- | --- | --- | --- | --- | --- |
| Mg–I | 36 | 2.905 | 0.0002 | 0.0047 | 0.0137 | 2.861 to 2.924 | 0.0118 to 0.0167 |
| Te–I from 2.74 Å | 8 | 2.843 | 0.0097 | 0.0018 | 0.0056 | 2.744 to 2.943 | 0.0040 to 0.0073 |
| Te–I from 3.21 Å | 4 | 3.215 | 0.0000 | 0.0026 | 0.0120 | 3.214 to 3.215 | 0.0118 to 0.0121 |

The atoms' vibrations in S5, where β is the reduced partition function ratio for a nominal isotope one unit heavier than the element's mean mass
| Element | Kinetic energy at 300 K (meV) | Mean force constant (N/m) | 1000 ln β per mass unit at 300 K | At 600 K |
| --- | --- | --- | --- | --- |
| Mg | 41.73 | 58 | 4.52 | 1.14 |
| Te | 40.14 | 139 | 0.41 | 0.10 |
| I | 39.32 | 55 | 0.16 | 0.04 |

Limits and warnings
The motion is harmonic, so the peaks are symmetric. These values have no error bar of their own. In a shaken cell the potential's harmonic forces are 0.96 times r²SCAN+rVV10's, and σ² goes as the inverse square root of that ratio when cold and as its inverse when hot.
With the force constants interpolated between the supercell's own wave vectors, S5 has imaginary modes down to 0.19i THz, which are left out of any sum that meets them. At q = (0, 0, 1/2) in the conventional cell's reciprocal axes, interpolation gives 0.19i THz, and a supercell that holds that wave vector gives 0.33 THz. So that mode is an artefact of the interpolation.
In S5 45% of the rms force at 600 K isn't harmonic, so its values at that temperature and above are rough.
No separate long-range electric term is added to the phonons, so the splitting of longitudinal from transverse optical modes is missing at Γ and rough near it.

Wall time and hardware
The phonons, the pair distributions and the neutron spectra together, in the learned potential, for S5 (28 atoms in the cell): 11 s on one H100 and 20 CPU cores, both shared with up to five other calculations.
